# HSE06 under pressure for S1: GdTlSnS4

Its self-consistent runs, the preliminary ones and those for corrections included. Energies and band edges depend on the cutoff and k-points, and different programs and functionals share no zero. A gap that is reported also takes in k-points off these meshes
| Program | Functional | Cutoff (eV) | Cell | Å³/atom | k-points | Energy (eV) | Band edges on its mesh (eV) | Pressure (GPa) | Largest force (eV/Å) |
| --- | --- | --- | --- | --- | --- | --- | --- | --- | --- |
| Our DFT code | r2scan+rvv10 (spin) | 500 | Tl4Gd4Sn4S16 | 24.249 | 18 | −121860.21682 | 7.5986 8.7847 | −0.042 | 0.0022 |
| Our DFT code | r2scan+rvv10 (spin) | 500 | Tl4Gd4Sn4S16 | 24.492 | 18 | −121860.20911 | 7.4491 8.6656 | −0.419 | 0.0008 |
| Our DFT code | r2scan+rvv10 (spin) | 500 | Tl4Gd4Sn4S16 | 24.492 | 18 | −121860.18954 | 7.4747 8.5911 | −0.592 | 0.0019 |
| Our DFT code | r2scan+rvv10 (spin) | 500 | Tl4Gd4Sn4S16 | 24.492 | 18 | −121860.19136 | 7.4730 8.6620 | −0.508 | 0.0008 |
| Our DFT code | r2scan+rvv10 (spin) | 500 | Tl4Gd4Sn4S16 | 23.769 | 18 | −121860.17696 | 7.8737 9.0641 | 0.937 | 0.0012 |
| Our DFT code | r2scan+rvv10 (spin) | 500 | Tl4Gd4Sn4S16 | 24.739 | 18 | −121860.17865 | 7.3274 8.5139 | −0.907 | 0.0018 |
| Our DFT code | hse06 (spin) | 500 | Tl4Gd4Sn4S16 | 24.249 | 4 | −121714.72815 | 7.3120 9.0140 |  |  |
| Our DFT code | pbe (U, spin) | 500 | Tl4Gd4Sn4S16 | 24.249 | 4 | −121662.53718 | 7.8085 8.7554 | 2.325 | 0.2390 |
| Our DFT code | hse06 (U for its start only, spin) | 500 | Tl4Gd4Sn4S16 | 24.249 | 4 | −121714.72815 | 7.3119 9.0140 |  |  |
| Our DFT code | r2scan+rvv10 (spin) | 500 | Tl4Gd4Sn4S16 | 23.769 | 18 | −121860.17696 | 7.8737 9.0641 |  |  |
| Our DFT code | r2scan+rvv10 (spin) | 500 | Tl4Gd4Sn4S16 | 24.249 | 18 | −121860.21682 | 7.5986 8.7847 |  |  |
| Our DFT code | r2scan+rvv10 (spin) | 500 | Tl4Gd4Sn4S16 | 24.739 | 18 | −121860.17865 | 7.3274 8.5139 |  |  |
| Our DFT code | hse06 (spin) | 500 | Tl4Gd4Sn4S16 | 23.769 | 4 | −121714.59667 | 7.5969 9.2694 |  |  |
| Our DFT code | hse06 (spin) | 500 | Tl4Gd4Sn4S16 | 24.249 | 4 | −121714.72894 | 7.3188 8.9956 |  |  |
| Our DFT code | hse06 (spin) | 500 | Tl4Gd4Sn4S16 | 24.739 | 4 | −121714.78751 | 7.0457 8.7300 |  |  |
